# Optical properties: CaTi2V4O15, polymorph F1

The nominal charges in CaTi2V4O15 are Ca +2, Ti +4, V +5 and O -2.

Optical properties of CaTi2V4O15 in polymorph F1
Structure: F1-1 (C2/m), 44 atoms, standing for 98% of the weight at 300 K
That share includes any other orderings that were assigned to it
Method: independent electrons in r²SCAN+rVV10, shifted by 1.11 eV to HSE06's gap
Left out: excitons, local fields (not in the ±; a field response has them), transitions that need a phonon, spin–orbit coupling in the spectrum, bands over 24 eV up
Not converged: absorption just above the edge, and so its onset and a film's efficiency


VASP, diagonal of the static dielectric tensor before the shift (principal values and birefringence use the whole tensor)
     E(ev)        X           Y           Z
    0.000000    5.348240    5.309055    5.522908

VASP, HSE06's levels at the band edges (eV)
 k-point     7 :       0.4286    0.0000    0.0000
  band No.  band energies     occupation
    175       1.4927      2.00000
    176       1.5192      2.00000
    177       5.3088      0.00000
    178       5.3234      0.00000
 k-point     4 :       0.0000    0.5000    0.0000
  band No.  band energies     occupation
    175       1.2574      2.00000
    176       1.2837      2.00000
    177       4.8797      0.00000
    178       5.0750      0.00000

Direct transitions in r²SCAN+rVV10, with oscillator strengths f along x, y, z
lowest: 2.435 eV at (0, 0.333, 0), (O p 95%) → (V d 69% and Ti d 20%), f = 0.0000, 0.0524, 0.0000

First and highest prominent peaks of the mean ε₂ below 14 eV
6.26 eV: 6.82, O p → V d 48% and O p → Ti d 20%
8.80 eV: 4.94, O p → V d 36% and O p → Ti d 21%

Highest prominent peak of the loss function below 25 eV
12.7 eV: 1.05
at the end of that range it is higher, 1.22, so that peak isn't the main loss
the last 2 eV aren't reliable (no local fields, and the bands are running out)

Colour of daylight after 10 µm (CIELAB)
after the shift: L* 100, a* 0, b* 0
with no shift: L* 96, a* -16, b* 133

Values (± is the change between k-meshes, and at least the last digit; the spectrum's two meshes share their count along a₃)
Gap in r²SCAN+rVV10 (eV): 2.25
Gap in HSE06 (eV): 3.36 ± 0.01
Least direct gap after the shift (eV): 3.54 ± 0.01
Mean electronic permittivity after the shift: 4.69 ± 0.01
Most that the missing bands could add to it, by the sum rule: 0.79
Mean permittivity with no shift: 5.39
Mean index at 589 nm: 2.264 ± 0.002
Birefringence at 589 nm without local fields: 0.132 ± 0.001
Abbe number: 16 ± 1
Energy at which absorption first reaches 1 per µm (eV): 3.68 ± 0.02
Absorption 0.5 eV above the least direct gap (1/µm): 12.5 ± 1.2
Exciton's radius in the hydrogen model (Å): 1.1 (under the model's least radius, 8; binding: no value)
Ideal solar efficiency of a 500 nm film (%): 0.7 ± 0.1
Solar limit of a perfect absorber with the same gap (%): 1.9 ± 0.1



Wall time and hardware
Rough PBE steps, only to start the orbitals (for the spectrum), in VASP at 600 eV, 44 atoms of F1-1 (C2/m), 8 k-points, 216 bands: 308 s on 16 CPU cores (AMD EPYC)
r²SCAN+rVV10, self-consistent (for the spectrum), in VASP at 600 eV, 44 atoms of F1-1 (C2/m), 8 k-points, 216 bands: 496 s on 16 CPU cores (AMD EPYC)
r²SCAN+rVV10, dielectric function at the held density (for the spectrum), in VASP at 600 eV, 44 atoms of F1-1 (C2/m), 6 k-points, 344 bands: 334 s on 16 CPU cores (AMD EPYC)
r²SCAN+rVV10, dielectric function at the held density (for the spectrum), in VASP at 600 eV, 44 atoms of F1-1 (C2/m), 11 k-points, 352 bands: 641 s on 16 CPU cores (AMD EPYC)
r²SCAN+rVV10, dipoles at single k-points at the held density (for the spectrum), in VASP at 600 eV, 44 atoms of F1-1 (C2/m), 3 k-points, 224 bands: 350 s on 16 CPU cores (AMD EPYC)
Rough PBE steps, only to start the orbitals (for HSE06's gap), in VASP at 500 eV, 44 atoms of F1-1 (C2/m), 6 k-points, 216 bands: 171 s on 16 CPU cores (AMD EPYC)
r²SCAN, self-consistent (for HSE06's gap), in VASP at 500 eV, 44 atoms of F1-1 (C2/m), 6 k-points, 216 bands: 244 s on 16 CPU cores (AMD EPYC)
r²SCAN, continued with the band edges' points (for HSE06's gap), in VASP at 500 eV, 44 atoms of F1-1 (C2/m), 8 k-points, 216 bands: 307 s on 16 CPU cores (AMD EPYC)
HSE06, self-consistent from converged r²SCAN orbitals (for HSE06's gap), in VASP at 500 eV, 44 atoms of F1-1 (C2/m), 8 k-points, 212 bands: 16174 s on 16 CPU cores (AMD EPYC)
Rough PBE steps, only to start the orbitals (for the error bar of HSE06's gap), in VASP at 500 eV, 44 atoms of F1-1 (C2/m), 4 k-points, 216 bands: 131 s on 16 CPU cores (AMD EPYC)
r²SCAN, self-consistent (for the error bar of HSE06's gap), in VASP at 500 eV, 44 atoms of F1-1 (C2/m), 4 k-points, 216 bands: 156 s on 16 CPU cores (AMD EPYC)
r²SCAN, continued with the band edges' points (for the error bar of HSE06's gap), in VASP at 500 eV, 44 atoms of F1-1 (C2/m), 6 k-points, 216 bands: 205 s on 16 CPU cores (AMD EPYC)
HSE06, self-consistent from converged r²SCAN orbitals (for the error bar of HSE06's gap), in VASP at 500 eV, 44 atoms of F1-1 (C2/m), 6 k-points, 216 bands: 6128 s on 16 CPU cores (AMD EPYC)

Further known sources of error: the limited number of empty bands.
